# Thermal expansion and heat capacity: CeV3SbF20, polymorph F1

The nominal charges in CeV3SbF20 are Ce +3, V +4, Sb +5 and F -1.

The phonons here are calculated in the learned interatomic potential that was used for the structure search.

Polymorph F1's values are those of ordering F1-1 (P1, 50 atoms) alone. It stands for 100% of the weight at 300 K, which is its own and that of any other orderings that weren't calculated and are assigned to it. It is periodic, so disorder among the sites isn't included.

## Polymorph F1

The ordering (P1, 50 atoms) was taken from DFT and relaxed again in the learned potential, since phonons need a structure at rest in the forces that are used. Its volume went from 13.814 to 14.046 Å³ per atom, a change of 1.7%, and the furthest that an atom moved within the cell was 0.123 Å. The conventional cell is then a = 5.521, b = 9.748 and c = 13.399 Å, with α = 83.4°, β = 83.1° and γ = 80.3°.

The force constants come from moving each of the 50 atoms of the primitive cell by ±0.02 Å along three axes, in a supercell of 3050 atoms whose shortest repeat is 37.0 Å. On a mesh of 12×6×4 wave vectors, which avoids Γ, the frequencies reach 25.85 THz and average 9.41 THz. The lowest is 0.17 THz, so none is imaginary.

The harmonic modes give the following.

| T (K) | Heat capacity at a fixed cell (J/(K mol of atoms)) | Vibrational entropy (J/(K mol of atoms)) |
| --- | --- | --- |
| 50 | 4.67 | 2.87 |
| 100 | 10.17 | 7.88 |
| 150 | 14.04 | 12.78 |
| 200 | 16.72 | 17.21 |
| 250 | 18.64 | 21.16 |
| 300 | 20.01 | 24.69 |
| 350 | 21.02 | 27.85 |
| 400 | 21.76 | 30.71 |
| 450 | 22.33 | 33.31 |
| 500 | 22.76 | 35.68 |
| 600 | 23.36 | 39.89 |
| 700 | 23.75 | 43.52 |
| 800 | 24.02 | 46.71 |
| 900 | 24.20 | 49.55 |
| 1000 | 24.34 | 52.11 |

As a test, six supercells were drawn from the harmonic phonons' own distribution of displacements, with zero-point motion. This is the rms force that the harmonic constants miss in them, as a share of the whole, at the first of 100, 300 and 600 K where it passes 40%. The test's supercell is smaller than the phonons', and has harmonic constants of its own. A large share need not shift an element's mean frequency much.

| T (K) | All atoms of F1 | F | V | Sb | Ce |
| --- | --- | --- | --- | --- | --- |
| 600 | 52% | 57% | 45% | 39% | 56% |

Polymorph F1's thermal expansion couldn't be calculated. To first order, warming to 300 K would strain it by 0.9% in the mean and 3.2% along one direction, and that theory is used only up to 1.7% and 3%. The potential has no spins, so magnetic order, its heat capacity and its coupling to the lattice are left out. In F1 52% of the rms force at 600 K isn't harmonic, so its values at that temperature and above are rough. No separate long-range electric term is added to the phonons, so the splitting of longitudinal from transverse optical modes is missing at Γ and rough near it. Values above room temperature assume that the phase survives.
